# More states and competing phases in DFT: Zn4HI7

DFT here is VASP in r²SCAN+rVV10.

S22, as DFT relaxed it:
C2/c; a 10.104, b 13.095, c 13.419, α 90.0, β 109.6, γ 90.0
Zn 8f 0.553 0.290 0.655
Zn 8f 0.206 0.984 0.352
H 4e 0.500 0.243 0.750
I 8f 0.146 0.106 0.485
I 8f 0.409 0.139 0.960
I 4e 0.500 0.364 0.250
I 8f 0.716 0.101 0.275
Zn has 4 H/I at 1.65–2.63 Å.

The relaxation of S22 on the coarser k-mesh, printed by the script:
step   energy/eV  volume/Å³  force/(eV/Å)  pressure/GPa  cycles
   1  -429.04076    828.877        0.0691         0.288      17
   2  -429.04971    845.548        0.0687        -0.095      14
   3  -429.05478    841.006        0.0107        -0.055      12
   4  -429.04917    832.584        0.0367         0.189      16
   5  -429.05326    836.514         0.005         0.123      13

VASP's OSZICAR for S22, on the final 3×3×2 k-mesh:
       N       E                     dE             d eps       ncg     rms          rms(c)
DAV:   1    -0.429248632540E+03   -0.42925E+03   -0.54542E+00  4200   0.185E+01    0.451E+00
DAV:   2    -0.429133221268E+03    0.11541E+00   -0.98846E-01  4245   0.184E+01    0.279E+00
DAV:   3    -0.429139529680E+03   -0.63084E-02   -0.63437E-02  4620   0.525E+00    0.111E+00
DAV:   4    -0.429138852300E+03    0.67738E-03   -0.15477E-02  4260   0.246E+00    0.112E-01
DAV:   5    -0.429138780518E+03    0.71781E-04   -0.28107E-03  4275   0.127E+00    0.146E-01
DAV:   6    -0.429138835011E+03   -0.54492E-04   -0.46067E-04  4380   0.228E-01    0.148E-01
DAV:   7    -0.429138878262E+03   -0.43252E-04   -0.14250E-04  2955   0.346E-01    0.104E-01
DAV:   8    -0.429138925887E+03   -0.47625E-04   -0.25523E-04  4290   0.252E-01    0.963E-02
DAV:   9    -0.429138878890E+03    0.46997E-04   -0.13478E-04  4200   0.250E-01    0.584E-02
DAV:  10    -0.429138877133E+03    0.17570E-05   -0.92847E-06  1950   0.345E-02
   1 F= -.42913888E+03 E0= -.42913888E+03  d E =-.180873E-16

S27, as DFT relaxed it:
P-1; a 8.257, b 8.279, c 13.372, α 84.9, β 74.2, γ 76.1
Zn 2i 0.760 0.231 0.845
Zn 2i 0.654 0.424 0.655
Zn 2i 0.724 0.744 0.148
Zn 2i 0.683 0.942 0.656
H 2i 0.753 0.371 0.749
I 2i 0.540 0.740 0.017
I 2i 0.773 0.672 0.547
I 2i 0.642 0.022 0.246
I 2i 0.261 0.815 0.479
I 2i 0.120 0.075 0.220
I 2i 0.048 0.710 0.041
I 2i 0.684 0.492 0.278
Zn has 4 H/I at 1.65–2.63 Å.

The relaxation of S27 on the coarser k-mesh, printed by the script:
step   energy/eV  volume/Å³  force/(eV/Å)  pressure/GPa  cycles
   1   -429.0436    836.691        0.0629         0.255      13
   2  -429.05315    853.524        0.0634         -0.09      13
   3  -429.05794    849.472        0.0094        -0.141      12
   4  -429.02439    830.883        0.1284         0.431      15
   5  -429.05486    843.063        0.0199          0.16      12
   6  -429.05793    849.472        0.0096         0.099      13
   7  -429.04949    866.559        0.0096        -0.174      14
   8  -429.05826    853.294        0.0064        -0.012      12

VASP's OSZICAR for S27, on the final 3×3×2 k-mesh:
       N       E                     dE             d eps       ncg     rms          rms(c)
DAV:   1    -0.429243550155E+03   -0.42924E+03   -0.54281E+00  4200   0.183E+01    0.451E+00
DAV:   2    -0.429130295822E+03    0.11325E+00   -0.97058E-01  4215   0.183E+01    0.278E+00
DAV:   3    -0.429136876159E+03   -0.65803E-02   -0.65363E-02  4575   0.566E+00    0.109E+00
DAV:   4    -0.429136207676E+03    0.66848E-03   -0.16038E-02  4305   0.279E+00    0.113E-01
DAV:   5    -0.429136150523E+03    0.57153E-04   -0.29930E-03  4305   0.122E+00    0.143E-01
DAV:   6    -0.429136205385E+03   -0.54862E-04   -0.47048E-04  4320   0.227E-01    0.145E-01
DAV:   7    -0.429136256990E+03   -0.51604E-04   -0.15312E-04  3300   0.390E-01    0.990E-02
DAV:   8    -0.429136305082E+03   -0.48092E-04   -0.25448E-04  4380   0.292E-01    0.901E-02
DAV:   9    -0.429136252895E+03    0.52187E-04   -0.13648E-04  4080   0.273E-01    0.557E-02
DAV:  10    -0.429136251568E+03    0.13264E-05   -0.11833E-05  1950   0.370E-02
   1 F= -.42913625E+03 E0= -.42913625E+03  d E =-.109781E-11

S9, as DFT relaxed it:
P1; a 5.208, b 13.987, c 22.301, α 96.6, β 90.0, γ 90.1
Zn 0.179 0.851 0.071
Zn 0.764 0.633 0.703
Zn 0.176 0.650 0.802
Zn 0.696 0.749 0.937
Zn 0.244 0.688 0.569
Zn 0.766 0.869 0.171
Zn 0.245 0.814 0.304
Zn 0.742 0.751 0.437
Zn 0.260 0.370 0.167
Zn 0.675 0.145 0.806
Zn 0.194 0.250 0.937
Zn 0.673 0.353 0.069
Zn 0.263 0.129 0.709
Zn 0.738 0.317 0.298
Zn 0.732 0.251 0.439
Zn 0.232 0.187 0.567
H 0.971 0.686 0.753
H 0.972 0.815 0.121
H 0.471 0.183 0.758
H 0.469 0.316 0.119
I 0.488 0.773 0.665
I 0.988 0.545 0.607
I 0.471 0.510 0.752
I 0.455 0.802 0.843
I 0.955 0.594 0.898
I 0.956 0.906 0.976
I 0.455 0.698 0.032
I 0.473 0.992 0.121
I 0.989 0.958 0.267
I 0.488 0.730 0.209
I 0.491 0.895 0.399
I 0.989 0.671 0.342
I 0.989 0.832 0.532
I 0.488 0.607 0.474
I 0.963 0.005 0.756
I 0.952 0.300 0.842
I 0.450 0.092 0.901
I 0.452 0.407 0.974
I 0.950 0.200 0.031
I 0.966 0.494 0.119
I 0.476 0.460 0.264
I 0.992 0.230 0.207
I 0.983 0.391 0.396
I 0.485 0.177 0.342
I 0.484 0.333 0.533
I 0.982 0.105 0.474
I 0.996 0.265 0.665
I 0.481 0.046 0.610
Zn has 4 H/I at 1.65–2.65 Å.

The relaxation of S9 on the coarser k-mesh, printed by the script:
step   energy/eV  volume/Å³  force/(eV/Å)  pressure/GPa  cycles
   1  -858.33354   1594.074        0.0744         0.127      22
   2  -858.33853   1626.132        0.0769        -0.127      15
   3  -858.34999   1613.591        0.0132         0.044      13

VASP's OSZICAR for S9, on the final 5×2×1 k-mesh:
       N       E                     dE             d eps       ncg     rms          rms(c)
DAV:   1    -0.858541042509E+03   -0.85854E+03   -0.10339E+01  4680   0.207E+01    0.619E+00
DAV:   2    -0.858331476354E+03    0.20957E+00   -0.14271E+00  4740   0.202E+01    0.380E+00
DAV:   3    -0.858362915718E+03   -0.31439E-01   -0.54077E-01  4485   0.139E+01    0.123E+00
DAV:   4    -0.858349569327E+03    0.13346E-01   -0.11982E-01  4500   0.102E+01    0.282E-01
DAV:   5    -0.858354525524E+03   -0.49562E-02   -0.64172E-02  4680   0.254E+00    0.329E-01
DAV:   6    -0.858355040937E+03   -0.51541E-03   -0.57269E-03  4305   0.684E-01    0.359E-01
DAV:   7    -0.858354831045E+03    0.20989E-03   -0.10103E-03  4215   0.117E+00    0.396E-01
DAV:   8    -0.858355001453E+03   -0.17041E-03   -0.16850E-03  3885   0.135E+00    0.368E-01
DAV:   9    -0.858359929401E+03   -0.49279E-02   -0.39373E-02  3990   0.616E+00    0.778E-01
DAV:  10    -0.858391510379E+03   -0.31581E-01   -0.89757E-02  4380   0.780E+00    0.186E+00
DAV:  11    -0.858394125721E+03   -0.26153E-02   -0.28668E-02  4950   0.658E-01    0.199E+00
DAV:  12    -0.858393600423E+03    0.52530E-03   -0.67695E-04  3855   0.284E-01    0.198E+00
DAV:  13    -0.858404527160E+03   -0.10927E-01   -0.31882E-03  3930   0.152E+00    0.213E+00
DAV:  14    -0.858395045198E+03    0.94820E-02   -0.19860E-03  3705   0.115E+00    0.199E+00
DAV:  15    -0.858350185315E+03    0.44860E-01   -0.15974E-01  4170   0.991E+00    0.650E-01
DAV:  16    -0.858355268584E+03   -0.50833E-02   -0.81369E-02  4830   0.471E+00    0.237E-01
DAV:  17    -0.858355529809E+03   -0.26122E-03   -0.10595E-02  4845   0.102E+00    0.187E-01
DAV:  18    -0.858359011165E+03   -0.34814E-02   -0.80140E-03  3915   0.217E+00    0.413E-01
DAV:  19    -0.858358959988E+03    0.51177E-04   -0.10001E-03  4530   0.315E-01    0.492E-01
DAV:  20    -0.858355298342E+03    0.36616E-02   -0.52944E-03  4080   0.233E+00    0.310E-01
DAV:  21    -0.858355335515E+03   -0.37173E-04   -0.21430E-03  4560   0.482E-01    0.300E-01
DAV:  22    -0.858355289373E+03    0.46143E-04   -0.25473E-04  3150   0.115E-01    0.289E-01
DAV:  23    -0.858355376438E+03   -0.87066E-04   -0.51501E-05  2370   0.180E-01    0.302E-01
DAV:  24    -0.858354472737E+03    0.90370E-03   -0.51533E-03  3975   0.217E+00    0.144E-01
DAV:  25    -0.858354639544E+03   -0.16681E-03   -0.12425E-03  4500   0.285E-01    0.119E-01
DAV:  26    -0.858354613924E+03    0.25620E-04   -0.67031E-05  2670   0.118E-01    0.121E-01
DAV:  27    -0.858354651316E+03   -0.37392E-04   -0.78438E-05  2460   0.197E-01    0.117E-01
DAV:  28    -0.858354651776E+03   -0.45996E-06   -0.13250E-05  2310   0.406E-02
   1 F= -.85835465E+03 E0= -.85835465E+03  d E =-.160694E-11

S10, as DFT relaxed it:
P1; a 5.192, b 7.492, c 22.539, α 92.3, β 96.6, γ 110.2
Zn 0.960 0.209 0.022
Zn 0.148 0.793 0.751
Zn 0.125 0.136 0.253
Zn 0.811 0.375 0.492
Zn 0.323 0.017 0.892
Zn 0.610 0.237 0.121
Zn 0.482 0.584 0.622
Zn 0.601 0.167 0.350
H 0.741 0.135 0.072
H 0.406 0.243 0.301
I 0.410 0.897 0.659
I 0.740 0.890 0.304
I 0.755 0.325 0.926
I 0.399 0.709 0.849
I 0.964 0.415 0.215
I 0.059 0.905 0.984
I 0.416 0.485 0.071
I 0.073 0.101 0.794
I 0.211 0.958 0.159
I 0.726 0.684 0.527
I 0.387 0.067 0.449
I 0.061 0.271 0.584
I 0.038 0.469 0.393
I 0.722 0.483 0.717
Zn has 4 H/I at 1.65–2.65 Å.

The relaxation of S10 on the coarser k-mesh, printed by the script:
step   energy/eV  volume/Å³  force/(eV/Å)  pressure/GPa  cycles
   1  -429.15372    802.729        0.0699         -0.04      12
   2    -429.124    786.767        0.0718         0.405      16
   3  -429.16081    805.398        0.0103         0.118      13
   4  -429.15343    819.082        0.1191        -0.058      12
   5  -429.16273     814.49        0.0303        -0.065      11

VASP's OSZICAR for S10, on the final 5×4×1 k-mesh:
       N       E                     dE             d eps       ncg     rms          rms(c)
DAV:   1    -0.429282833564E+03   -0.42928E+03   -0.54783E+00  4620   0.189E+01    0.454E+00
DAV:   2    -0.429166124458E+03    0.11671E+00   -0.98247E-01  4650   0.185E+01    0.279E+00
DAV:   3    -0.429172844882E+03   -0.67204E-02   -0.71190E-02  4890   0.634E+00    0.105E+00
DAV:   4    -0.429172188479E+03    0.65640E-03   -0.16095E-02  4830   0.338E+00    0.113E-01
DAV:   5    -0.429172177036E+03    0.11443E-04   -0.35066E-03  4875   0.118E+00    0.162E-01
DAV:   6    -0.429172237983E+03   -0.60947E-04   -0.50753E-04  4830   0.219E-01    0.174E-01
DAV:   7    -0.429172261838E+03   -0.23855E-04   -0.21799E-04  4170   0.524E-01    0.210E-01
DAV:   8    -0.429172255945E+03    0.58934E-05   -0.70587E-05  3300   0.113E-01
   1 F= -.42917226E+03 E0= -.42917226E+03  d E =-.406594E-15

S13, as DFT relaxed it:
P1; a 5.217, b 7.461, c 22.290, α 90.0, β 89.2, γ 69.7
Zn 0.772 0.902 0.998
Zn 0.570 0.229 0.261
Zn 0.318 0.729 0.759
Zn 0.697 0.072 0.489
Zn 0.174 0.075 0.128
Zn 0.899 0.733 0.855
Zn 0.152 0.228 0.359
Zn 0.770 0.887 0.630
H 0.406 0.139 0.310
H 0.063 0.822 0.807
I 0.443 0.025 0.722
I 0.574 0.771 0.090
I 0.488 0.023 0.900
I 0.281 0.374 0.166
I 0.734 0.468 0.809
I 0.879 0.202 0.033
I 0.171 0.605 0.954
I 0.991 0.937 0.222
I 0.025 0.934 0.397
I 0.878 0.183 0.587
I 0.288 0.372 0.455
I 0.589 0.777 0.532
I 0.178 0.586 0.663
I 0.728 0.492 0.311
Zn has 4 H/I at 1.65–2.65 Å.

The relaxation of S13 on the coarser k-mesh, printed by the script:
step   energy/eV  volume/Å³  force/(eV/Å)  pressure/GPa  cycles
   1  -429.14809    802.019        0.0649         0.101      14
   2  -429.15211    818.147        0.0726        -0.108      15
   3  -429.15772     813.48        0.0089             0      13

VASP's OSZICAR for S13, on the final 5×4×1 k-mesh:
       N       E                     dE             d eps       ncg     rms          rms(c)
DAV:   1    -0.429283612132E+03   -0.42928E+03   -0.55512E+00  4620   0.194E+01    0.460E+00
DAV:   2    -0.429162745880E+03    0.12087E+00   -0.10424E+00  4605   0.190E+01    0.288E+00
DAV:   3    -0.429169183466E+03   -0.64376E-02   -0.65787E-02  5025   0.513E+00    0.110E+00
DAV:   4    -0.429168585050E+03    0.59842E-03   -0.14588E-02  4725   0.242E+00    0.119E-01
DAV:   5    -0.429168487010E+03    0.98040E-04   -0.28223E-03  4770   0.132E+00    0.161E-01
DAV:   6    -0.429168555496E+03   -0.68486E-04   -0.54040E-04  4785   0.240E-01    0.171E-01
DAV:   7    -0.429168564050E+03   -0.85544E-05   -0.70983E-05  3180   0.204E-01    0.192E-01
DAV:   8    -0.429168917321E+03   -0.35327E-03   -0.26329E-03  4290   0.132E+00    0.161E-01
DAV:   9    -0.429168823557E+03    0.93764E-04   -0.46604E-04  4830   0.445E-01    0.152E-01
DAV:  10    -0.429168782469E+03    0.41089E-04   -0.56268E-05  2895   0.118E-01    0.141E-01
DAV:  11    -0.429168700412E+03    0.82056E-04   -0.58440E-05  3285   0.171E-01    0.110E-01
DAV:  12    -0.429168617634E+03    0.82778E-04   -0.18934E-04  3825   0.281E-01    0.617E-02
DAV:  13    -0.429168612656E+03    0.49783E-05   -0.79535E-05  3870   0.128E-01    0.406E-02
DAV:  14    -0.429168612690E+03   -0.34324E-07   -0.51532E-06  1980   0.401E-02
   1 F= -.42916861E+03 E0= -.42916861E+03  d E =-.349500E-19

S26, as DFT relaxed it:
P-1; a 5.399, b 15.739, c 20.184, α 76.0, β 82.5, γ 80.4
Zn 2i 0.660 0.983 0.728
Zn 2i 0.383 0.401 0.788
Zn 2i 0.972 0.315 0.889
Zn 2i 0.147 0.136 0.597
Zn 2i 0.635 0.287 0.466
Zn 2i 0.425 0.245 0.041
Zn 2i 0.878 0.558 0.663
Zn 2i 0.182 0.832 0.857
H 2i 0.153 0.392 0.852
H 2i 0.645 0.171 0.080
I 2i 0.443 0.140 0.483
I 2i 0.736 0.263 0.803
I 2i 0.610 0.387 0.967
I 2i 0.825 0.282 0.580
I 2i 0.208 0.414 0.671
I 2i 0.340 0.130 0.712
I 2i 0.954 0.990 0.614
I 2i 0.460 0.839 0.740
I 2i 0.584 0.546 0.779
I 2i 0.846 0.977 0.844
I 2i 0.220 0.171 0.961
I 2i 0.056 0.306 0.124
I 2i 0.312 0.433 0.452
I 2i 0.931 0.295 0.352
Zn has 4 H/I at 1.66–2.65 Å.

The relaxation of S26 on the coarser k-mesh, printed by the script:
step   energy/eV  volume/Å³  force/(eV/Å)  pressure/GPa  cycles
   1  -858.19435   1616.745        0.0733         0.163      14
   2  -858.20662   1646.836        0.0748        -0.061      13
   3  -858.21664   1641.533        0.0111        -0.065      14
   4  -858.20732   1622.723        0.0613         0.161      15
   5  -858.21714   1633.514        0.0129          0.06      12

VASP's OSZICAR for S26, on the final 5×2×2 k-mesh:
       N       E                     dE             d eps       ncg     rms          rms(c)
DAV:   1    -0.858425159678E+03   -0.85843E+03   -0.10442E+01  9390   0.201E+01    0.619E+00
DAV:   2    -0.858210909645E+03    0.21425E+00   -0.15125E+00  9360   0.195E+01    0.378E+00
DAV:   3    -0.858239662392E+03   -0.28753E-01   -0.47468E-01  9030   0.135E+01    0.127E+00
DAV:   4    -0.858227898763E+03    0.11764E-01   -0.10448E-01  9015   0.921E+00    0.265E-01
DAV:   5    -0.858231907508E+03   -0.40087E-02   -0.46717E-02  9375   0.225E+00    0.304E-01
DAV:   6    -0.858232579826E+03   -0.67232E-03   -0.79965E-03  8295   0.864E-01    0.307E-01
DAV:   7    -0.858232810077E+03   -0.23025E-03   -0.86570E-04  8355   0.945E-01    0.378E-01
DAV:   8    -0.858233682152E+03   -0.87207E-03   -0.13379E-02  8640   0.360E+00    0.206E-01
DAV:   9    -0.858233548075E+03    0.13408E-03   -0.15562E-03  9810   0.331E-01    0.191E-01
DAV:  10    -0.858232716522E+03    0.83155E-03   -0.69603E-04  8070   0.104E+00    0.131E-01
DAV:  11    -0.858232407615E+03    0.30891E-03   -0.13925E-03  9630   0.936E-01    0.819E-02
DAV:  12    -0.858232487455E+03   -0.79840E-04   -0.58333E-04  6750   0.117E-01    0.779E-02
DAV:  13    -0.858232469078E+03    0.18378E-04   -0.83129E-06  3945   0.873E-02    0.766E-02
DAV:  14    -0.858232497278E+03   -0.28201E-04   -0.11613E-05  3705   0.112E-01    0.820E-02
DAV:  15    -0.858232379908E+03    0.11737E-03   -0.44643E-04  7440   0.725E-01    0.607E-02
DAV:  16    -0.858232447992E+03   -0.68084E-04   -0.56533E-04  8640   0.718E-01    0.805E-02
DAV:  17    -0.858232491308E+03   -0.43316E-04   -0.30897E-04  6300   0.790E-02    0.936E-02
DAV:  18    -0.858232468941E+03    0.22367E-04   -0.22265E-05  4455   0.108E-01    0.898E-02
DAV:  19    -0.858232514805E+03   -0.45864E-04   -0.36108E-05  4620   0.207E-01    0.100E-01
DAV:  20    -0.858232559532E+03   -0.44727E-04   -0.40031E-05  4860   0.209E-01    0.110E-01
DAV:  21    -0.858232782195E+03   -0.22266E-03   -0.33919E-04  5955   0.578E-01    0.152E-01
DAV:  22    -0.858232739730E+03    0.42466E-04   -0.13144E-04  6855   0.162E-01    0.156E-01
DAV:  23    -0.858232610205E+03    0.12952E-03   -0.58263E-05  4860   0.293E-01    0.135E-01
DAV:  24    -0.858232543344E+03    0.66861E-04   -0.29373E-05  5355   0.197E-01    0.120E-01
DAV:  25    -0.858232457962E+03    0.85382E-04   -0.80427E-05  5910   0.274E-01    0.101E-01
DAV:  26    -0.858232465065E+03   -0.71027E-05   -0.59980E-05  5775   0.367E-02
   1 F= -.85823247E+03 E0= -.85823247E+03  d E =-.712628E-14

S31, as DFT relaxed it:
P1; a 5.251, b 7.501, c 43.905, α 90.9, β 93.4, γ 110.5
Zn 0.721 0.321 0.057
Zn 0.894 0.326 0.394
Zn 0.493 0.506 0.459
Zn 0.139 0.539 0.508
Zn 0.754 0.108 0.324
Zn 0.349 0.510 0.123
Zn 0.977 0.701 0.189
Zn 0.610 0.894 0.254
Zn 0.550 0.554 0.559
Zn 0.007 0.951 0.874
Zn 0.452 0.963 0.924
Zn 0.093 0.132 0.991
Zn 0.520 0.090 0.807
Zn 0.174 0.550 0.608
Zn 0.615 0.408 0.674
Zn 0.066 0.248 0.741
H 0.244 0.424 0.482
H 0.273 0.046 0.899
H 0.398 0.654 0.533
H 0.334 0.454 0.585
I 0.987 0.022 0.373
I 0.669 0.414 0.344
I 0.606 0.206 0.441
I 0.316 0.631 0.410
I 0.931 0.780 0.483
I 0.811 0.016 0.038
I 0.506 0.437 0.009
I 0.438 0.205 0.105
I 0.133 0.626 0.076
I 0.069 0.397 0.171
I 0.760 0.816 0.142
I 0.705 0.589 0.238
I 0.386 0.010 0.207
I 0.344 0.803 0.304
I 0.025 0.198 0.275
I 0.128 0.795 0.826
I 0.864 0.236 0.854
I 0.599 0.695 0.899
I 0.187 0.829 0.972
I 0.885 0.257 0.943
I 0.716 0.291 0.534
I 0.005 0.811 0.583
I 0.762 0.264 0.626
I 0.499 0.705 0.656
I 0.223 0.112 0.693
I 0.954 0.545 0.722
I 0.676 0.952 0.759
I 0.407 0.386 0.788
Zn has 4 H/I at 1.66–2.67 Å.

The relaxation of S31 on the coarser k-mesh, printed by the script:
step   energy/eV  volume/Å³  force/(eV/Å)  pressure/GPa  cycles
   1  -858.19862   1595.239        0.0771         0.135      13
   2  -858.20563   1627.332          0.08        -0.132      15
   3  -858.21815   1615.892        0.0164        -0.017      12

VASP's OSZICAR for S31, on the final 5×4×1 k-mesh:
       N       E                     dE             d eps       ncg     rms          rms(c)
DAV:   1    -0.858446963534E+03   -0.85845E+03   -0.10511E+01  8625   0.208E+01    0.627E+00
DAV:   2    -0.858226472351E+03    0.22049E+00   -0.15812E+00  8490   0.200E+01    0.383E+00
DAV:   3    -0.858253168666E+03   -0.26696E-01   -0.42211E-01  8250   0.121E+01    0.124E+00
DAV:   4    -0.858244039191E+03    0.91295E-02   -0.97936E-02  8265   0.931E+00    0.247E-01
DAV:   5    -0.858247526821E+03   -0.34876E-02   -0.39688E-02  8655   0.188E+00    0.327E-01
DAV:   6    -0.858248103667E+03   -0.57685E-03   -0.56926E-03  7665   0.637E-01    0.351E-01
DAV:   7    -0.858248508283E+03   -0.40462E-03   -0.11553E-03  7470   0.121E+00    0.398E-01
DAV:   8    -0.858248230606E+03    0.27768E-03   -0.69856E-03  6975   0.267E+00    0.347E-01
DAV:   9    -0.858253513157E+03   -0.52826E-02   -0.42690E-02  7515   0.600E+00    0.610E-01
DAV:  10    -0.858274285305E+03   -0.20772E-01   -0.51014E-02  8040   0.598E+00    0.108E+00
DAV:  11    -0.858276058465E+03   -0.17732E-02   -0.16139E-02  9075   0.565E-01    0.115E+00
DAV:  12    -0.858270431088E+03    0.56274E-02   -0.22899E-03  7290   0.123E+00    0.106E+00
DAV:  13    -0.858268727457E+03    0.17036E-02   -0.10179E-03  9240   0.691E-01    0.102E+00
DAV:  14    -0.858268410366E+03    0.31709E-03   -0.43178E-04  7815   0.429E-01    0.100E+00
DAV:  15    -0.858266089631E+03    0.23207E-02   -0.49002E-04  7410   0.540E-01    0.955E-01
DAV:  16    -0.858266487937E+03   -0.39831E-03   -0.18875E-04  5670   0.156E-01    0.957E-01
DAV:  17    -0.858266910269E+03   -0.42233E-03   -0.12718E-05  3585   0.177E-01    0.960E-01
DAV:  18    -0.858266782501E+03    0.12777E-03   -0.83642E-06  4365   0.162E-01    0.949E-01
DAV:  19    -0.858265837409E+03    0.94509E-03   -0.10642E-04  4920   0.226E-01    0.929E-01
DAV:  20    -0.858265172232E+03    0.66518E-03   -0.48297E-05  4455   0.163E-01    0.910E-01
DAV:  21    -0.858262427313E+03    0.27449E-02   -0.59862E-04  6630   0.583E-01    0.842E-01
DAV:  22    -0.858260217575E+03    0.22097E-02   -0.72541E-04  7560   0.598E-01    0.775E-01
DAV:  23    -0.858258644135E+03    0.15734E-02   -0.61342E-04  6435   0.473E-01    0.718E-01
DAV:  24    -0.858253944630E+03    0.46995E-02   -0.31872E-03  7815   0.143E+00    0.552E-01
DAV:  25    -0.858251296779E+03    0.26479E-02   -0.30487E-03  8295   0.123E+00    0.416E-01
DAV:  26    -0.858250916395E+03    0.38038E-03   -0.11561E-03  6525   0.357E-01    0.372E-01
DAV:  27    -0.858250473602E+03    0.44279E-03   -0.12266E-04  4860   0.184E-01    0.340E-01
DAV:  28    -0.858248660469E+03    0.18131E-02   -0.22853E-03  7815   0.143E+00    0.210E-01
DAV:  29    -0.858248150044E+03    0.51043E-03   -0.16157E-03  8820   0.830E-01    0.128E-01
DAV:  30    -0.858248080251E+03    0.69794E-04   -0.46842E-04  5805   0.206E-01    0.960E-02
DAV:  31    -0.858247912997E+03    0.16725E-03   -0.18212E-04  4785   0.361E-01    0.517E-02
DAV:  32    -0.858247877886E+03    0.35112E-04   -0.10478E-04  6720   0.146E-01    0.290E-02
DAV:  33    -0.858247861453E+03    0.16433E-04   -0.29556E-05  4260   0.143E-01    0.169E-02
DAV:  34    -0.858247852083E+03    0.93700E-05   -0.23964E-05  3825   0.897E-02
   1 F= -.85824785E+03 E0= -.85824785E+03  d E =-.277511E-18

S394, as DFT relaxed it:
P1; a 8.027, b 13.862, c 13.939, α 62.7, β 89.2, γ 84.2
Zn 0.753 0.508 0.983
Zn 0.480 0.050 0.461
Zn 0.692 0.204 0.999
Zn 0.229 0.796 0.501
Zn 0.519 0.781 0.754
Zn 0.985 0.236 0.747
Zn 0.236 0.496 0.511
Zn 0.998 0.931 0.041
Zn 0.250 0.222 0.479
Zn 0.811 0.764 0.024
Zn 0.024 0.674 0.330
Zn 0.435 0.313 0.189
H 0.908 0.877 0.974
H 0.105 0.545 0.405
H 0.344 0.097 0.522
I 0.909 0.317 0.027
I 0.996 0.623 0.983
I 0.704 0.919 0.610
I 0.176 0.085 0.907
I 0.626 0.584 0.789
I 0.089 0.426 0.697
I 0.773 0.001 0.139
I 0.388 0.263 0.033
I 0.930 0.765 0.454
I 0.207 0.819 0.679
I 0.669 0.233 0.801
I 0.452 0.346 0.502
I 0.440 0.637 0.505
I 0.228 0.788 0.182
I 0.675 0.187 0.325
I 0.515 0.512 0.111
I 0.327 0.976 0.347
I 0.969 0.197 0.581
I 0.517 0.829 0.916
I 0.750 0.671 0.232
I 0.144 0.318 0.277
Zn has 4 H/I at 1.65–2.65 Å.

The relaxation of S394 on the coarser k-mesh, printed by the script:
step   energy/eV  volume/Å³  force/(eV/Å)  pressure/GPa  cycles
   1  -643.28384   1338.414        0.0892         -0.15      16
   2  -643.24304   1311.821        0.0821         0.326      16
   3  -643.29493   1339.137        0.0258         0.122      12
   4  -643.29643   1351.572        0.0905         0.037      11
   5  -643.30179   1357.255        0.0387        -0.002      15
   6  -643.29603   1372.132        0.0489        -0.157      14
   7  -643.29939   1370.026        0.0157        -0.114      15

VASP's OSZICAR for S394, on the final 3×2×2 k-mesh:
       N       E                     dE             d eps       ncg     rms          rms(c)
DAV:   1     0.298136618607E+04    0.29814E+04   -0.11218E+05  3510   0.224E+03
DAV:   2     0.386142156202E+03   -0.25952E+04   -0.23923E+04  3450   0.593E+02
DAV:   3    -0.524432678380E+03   -0.91057E+03   -0.85542E+03  4695   0.365E+02
DAV:   4    -0.683058864463E+03   -0.15863E+03   -0.15589E+03  5250   0.192E+02
DAV:   5    -0.692317559886E+03   -0.92587E+01   -0.92043E+01  5385   0.593E+01
DAV:   6    -0.692618032102E+03   -0.30047E+00   -0.30003E+00  5310   0.100E+01    0.178E+01
DAV:   7    -0.644957307797E+03    0.47661E+02   -0.12427E+01  4620   0.403E+01    0.180E+01
DAV:   8    -0.644497250039E+03    0.46006E+00   -0.44443E-01  5445   0.337E+00    0.171E+01
DAV:   9    -0.643109218767E+03    0.13880E+01   -0.33964E+00  5625   0.267E+01    0.124E+01
DAV:  10    -0.643482516236E+03   -0.37330E+00   -0.34637E+00  5760   0.140E+01    0.940E+00
DAV:  11    -0.643504497396E+03   -0.21981E-01   -0.35886E-01  5100   0.335E+00    0.823E+00
DAV:  12    -0.644296951842E+03   -0.79245E+00   -0.89514E-01  5640   0.850E+00    0.432E+00
DAV:  13    -0.643305040399E+03    0.99191E+00   -0.24279E+00  5325   0.241E+01    0.187E+00
DAV:  14    -0.643347134894E+03   -0.42094E-01   -0.45390E-01  4965   0.208E+00    0.136E+00
DAV:  15    -0.643348264999E+03   -0.11301E-02   -0.11655E-02  5640   0.128E+00    0.142E+00
DAV:  16    -0.643321897112E+03    0.26368E-01   -0.12807E-02  5280   0.151E+00    0.126E+00
DAV:  17    -0.643305914520E+03    0.15983E-01   -0.80121E-02  4920   0.621E+00    0.987E-01
DAV:  18    -0.643308560186E+03   -0.26457E-02   -0.38391E-02  4635   0.216E+00    0.762E-01
DAV:  19    -0.643308971961E+03   -0.41177E-03   -0.31555E-03  4935   0.831E-01    0.557E-01
DAV:  20    -0.643308381073E+03    0.59089E-03   -0.28222E-03  5040   0.177E+00    0.315E-01
DAV:  21    -0.643308794456E+03   -0.41338E-03   -0.38574E-03  5580   0.169E+00    0.953E-01
DAV:  22    -0.643307869112E+03    0.92534E-03   -0.26174E-03  5160   0.125E+00    0.535E-01
DAV:  23    -0.643307623943E+03    0.24517E-03   -0.10057E-03  5070   0.528E-01    0.397E-01
DAV:  24    -0.643307457997E+03    0.16595E-03   -0.13360E-03  4410   0.657E-01    0.396E-01
DAV:  25    -0.643307565742E+03   -0.10774E-03   -0.14707E-03  4650   0.105E+00    0.797E-02
DAV:  26    -0.643307523990E+03    0.41752E-04   -0.22350E-04  4140   0.282E-01    0.612E-02
DAV:  27    -0.643307499850E+03    0.24140E-04   -0.31078E-05  2625   0.918E-02    0.623E-02
DAV:  28    -0.643307499185E+03    0.66494E-06   -0.65431E-05  3675   0.896E-02
   1 F= -.64330750E+03 E0= -.64330750E+03  d E =-.377368E-18
